# Charges and bonding: Rb3Sb5Br28, polymorph S2

Calculated with VASP (r²SCAN+rVV10, r²SCAN and HSE06).

The nominal charges in Rb3Sb5Br28 are Rb +1, Sb +5 and Br -1.

Charges and bonding of Rb3Sb5Br28 in polymorph S2
Structure: S2 (P1), 36 atoms
Method: Bader basins of the density in r²SCAN with rVV10, by critic2

Bader charges (e) and basin volumes (Å³), as each element's mean (± is the change with lighter settings and to HSE06, and at least 0.01)
Rb: +0.87 ± 0.01, nominal charge +1, volume 30.3, sites from +0.87 to +0.88
Sb: +1.64 ± 0.03, nominal charge +5, volume 20.7, sites from +1.38 to +1.83
Br: -0.39 ± 0.01, nominal charge -1, volume 37.9, sites from -0.50 to 0.00
Nominal charges are assumed with the formula, for every polymorph alike, and need not be this structure's oxidation states

Hirshfeld charges (e), as each element's mean
Rb +0.18, Sb +0.45, Br -0.10

Least density on the line between neighbours (e/Å³), as a mean, with their mean distance and the ELF there
Br–Br: 0.54 at 2.51 Å, ELF 0.53
Sb–Br: 0.50 at 2.57 Å, ELF 0.54
Rb–Br: 0.04 at 3.68 Å, ELF 0.02

Range of the smooth density's electrostatic energy at the nuclei, among each element's sites (eV; not core levels: no exchange, correlation or one-centre terms)
Rb 0.30, Sb 1.05, Br 0.87

Wall time and hardware
Rough PBE steps, only to start the orbitals (for the charges), in VASP at 600 eV, 36 atoms of S2 (P1), 8 k-points, 184 bands: 580 s on 16 CPU cores (Intel(R) Xeon(R) Processor @ 2.80GHz)
r²SCAN+rVV10, self-consistent (for the charges), in VASP at 600 eV, 36 atoms of S2 (P1), 8 k-points, 184 bands: 1234 s on 16 CPU cores (Intel(R) Xeon(R) Processor @ 2.80GHz)
r²SCAN+rVV10, ELF of converged orbitals (for the charges), in VASP at 600 eV, 36 atoms of S2 (P1), 8 k-points, 184 bands: 23 s on 16 CPU cores (Intel(R) Xeon(R) Processor @ 2.80GHz)
Rough PBE steps, only to start the orbitals (for the charges' error bars; the 2 starts that it took to settle the electrons), in VASP at 500 eV, 36 atoms of S2 (P1), 8 k-points, 184 bands: 712 s on 16 CPU cores (Intel(R) Xeon(R) Processor @ 2.80GHz)
r²SCAN, self-consistent (for the charges' error bars; the 2 passes that it took to settle the electrons), in VASP at 500 eV, 36 atoms of S2 (P1), 8 k-points, 184 bands: 1902 s on 16 CPU cores (Intel(R) Xeon(R) Processor @ 2.80GHz)
HSE06, self-consistent from converged r²SCAN orbitals (for the charges' error bars), in VASP at 500 eV, 36 atoms of S2 (P1), 8 k-points, 160 bands: 8204 s on 16 CPU cores (Intel(R) Xeon(R) Processor @ 2.80GHz)
Bader basins in critic2, 36 atoms of S2 (P1), grid 144×192×192: 20.6 s with 16 CPU threads (Intel(R) Xeon(R) Processor @ 2.80GHz)
Hirshfeld charges in critic2, 36 atoms of S2 (P1), grid 144×192×192: 41.9 s with 16 CPU threads (Intel(R) Xeon(R) Processor @ 2.80GHz)
